# Thermal expansion and heat capacity: MnSnOF6, polymorph S7

The nominal charges in MnSnOF6 are Mn +4, Sn +4, O -2 and F -1.

Thermal expansion and heat capacity of polymorph S7, from harmonic phonons in the learned potential
| At 300 K | Value | Error bar | The bar covers |
| --- | --- | --- | --- |
| Volume expansion, first order (10⁻⁶/K) | −8.8 | ±7.4 | supercell, mesh and strain; the two theories; the potential against DFT |
| Volume expansion, quasi-harmonic over volume (10⁻⁶/K) | −1.4 | ±7.5 | the two theories; the fit's range; the potential against DFT |
| Grüneisen parameter, αBV/Cv | −0.28 | ±0.24 | supercell, mesh and strain; the two theories; the potential against DFT |
| Cp (J/(K mol of atoms)) | 20.88 | ±0.06 | supercell, mesh and strain; the expansion's bar |
| Vibrational entropy (J/(K mol of atoms)) | 27.29 | ±0.25 | supercell, mesh and strain; the potential against DFT |
| Static bulk modulus (GPa) | 75.1 | ±1.5 | supercell, mesh and strain; the potential against DFT |
| Bulk modulus, quasi-harmonic over volume (GPa) | 67.5 | ±1.7 | the fit's range; the potential against DFT |
| Cp (J/(g K)) | 0.619 | ±0.002 | supercell, mesh and strain; the expansion's bar |
| Debye temperature of the hot limit, from the mean square frequency (K) | 718 | not calculated | nothing |

Linear expansion of S7 at 300 K, to first order (10⁻⁶/K)
| Run | Along a | Along b | Along c | Least principal value | Middle | Greatest |
| --- | --- | --- | --- | --- | --- | --- |
| Main | 1.1 | 1.1 | −11.0 | −11.0 | 1.1 | 1.1 |
| Repeated with other settings | 0.8 | 0.8 | −10.5 | −10.5 | 0.8 | 0.8 |

Against temperature
| T (K) | Volume expansion, first order (10⁻⁶/K) | Volume expansion, quasi-harmonic over volume (10⁻⁶/K) | Cp, first order (J/(g K)) | Bulk modulus, quasi-harmonic over volume (GPa) |
| --- | --- | --- | --- | --- |
| 100 | −18.0 | −10.7 | 0.351 | 72.3 |
| 200 | −12.7 | −5.4 | 0.536 | 70.0 |
| 300 | −8.8 | −1.4 | 0.619 | 67.5 |
| 400 | −6.6 | 1.1 | 0.661 | 65.0 |
| 600 | −4.6 | 3.8 | 0.700 | 59.7 |
| 900 | −3.6 | 6.7 | 0.722 | 51.5 |

Sources of the error bar on the first-order volume expansion of S7, added in quadrature
| Source | Arithmetic | Change (10⁻⁶/K) |
| --- | --- | --- |
| supercell, mesh and strain | −8.83 − −8.75 | −0.08 |
| the two theories | −1.37 − −8.75 | 7.38 |
| the potential against DFT | −8.75 × (0.98²/0.97 − 1) | 0.09 |

Limits and warnings
No bar covers anharmonicity beyond the quasi-harmonic level or the functional's error. The test against DFT enters only as overall ratios of the forces in a fixed cell, and strains nothing, so the potential's error can be far over these bars, most of all in the bulk modulus.
Even at 100 K the two routes give −18.0 and −10.7 × 10⁻⁶/K for S7, so their difference may be partly numerical.
The potential has no spins, so magnetic order, its heat capacity and its coupling to the lattice are left out.
In S7 79% of the rms force at 100 K isn't harmonic, so its values at that temperature and above are rough.
No separate long-range electric term is added to the phonons, so the splitting of longitudinal from transverse optical modes is missing at Γ and rough near it.
Values above room temperature assume that the phase survives.

Wall time and hardware
The relaxation and the phonons at rest, under strain and at each volume, with their tests, in the learned potential, for S7 (36 atoms in the cell): 136 s on one H100 and 20 CPU cores, both shared with up to five other calculations.


The route over volume fits a parabola to the phonons' free energy and entropy. On the same volumes, other polynomials give:
| T (K) | Fit | Volume expansion (10⁻⁶/K) | Bulk modulus (GPa) |
| --- | --- | --- | --- |
| 300 | Parabola, as above | −1.4 | 67.5 |
| 300 | Cubic | −4.9 | 64.0 |
| 300 | Quartic | −7.5 | 59.8 |
So these quasi-harmonic values hang on the fit's order, which no bar covers. The higher orders also follow the noise more, so they
  don't replace the parabola's.